# Excerpts of the DFT runs: Pd2SCl6

Calculated with VASP (r²SCAN+rVV10).

The nominal charges in Pd2SCl6 are Pd +4, S -2 and Cl -1.

VASP, the last line of OSZICAR for every state that had DFT:
polymorph S2, state S2, 18 atoms: 1 F= -.17891646E+03 E0= -.17891646E+03  d E =-.128068E-18
    E0 / atoms = -178.91646 / 18 = -9.93980 eV
polymorph S1, state S1, 18 atoms: 1 F= -.17890587E+03 E0= -.17890587E+03  d E =-.559480E-31
    E0 / atoms = -178.90587 / 18 = -9.93921 eV
polymorph S3, state S3, 54 atoms: 1 F= -.53657759E+03 E0= -.53657759E+03  d E =-.503007E-13
    E0 / atoms = -536.57759 / 54 = -9.93662 eV
polymorph S7, state S7, 36 atoms: 1 F= -.35749144E+03 E0= -.35749144E+03  d E =-.196750E-24
    E0 / atoms = -357.49144 / 36 = -9.93032 eV
polymorph S4, state S4, 18 atoms: 1 F= -.17874010E+03 E0= -.17874010E+03  d E =-.450707E-25
    E0 / atoms = -178.74010 / 18 = -9.93001 eV
polymorph S8, state S8, 18 atoms: 1 F= -.17873586E+03 E0= -.17873586E+03  d E =-.405822E-32
    E0 / atoms = -178.73586 / 18 = -9.92977 eV
polymorph S6, state S6, 18 atoms: 1 F= -.17870296E+03 E0= -.17870296E+03  d E =-.180046E-19
    E0 / atoms = -178.70296 / 18 = -9.92794 eV
polymorph S5, state S5, 36 atoms: 1 F= -.35731910E+03 E0= -.35731910E+03  d E =-.896532E-21
    E0 / atoms = -357.31910 / 36 = -9.92553 eV
polymorph S16, state S11, 36 atoms: 1 F= -.35728119E+03 E0= -.35728119E+03  d E =-.598370E-76
    E0 / atoms = -357.28119 / 36 = -9.92448 eV
polymorph S16, state S16, 36 atoms: 1 F= -.35725836E+03 E0= -.35725836E+03  d E =-.144947E-49
    E0 / atoms = -357.25836 / 36 = -9.92384 eV
polymorph S38, state S38, 36 atoms: 1 F= -.35721688E+03 E0= -.35721688E+03  d E =-.510671E-20
    E0 / atoms = -357.21688 / 36 = -9.92269 eV
polymorph S29, state S29, 54 atoms: 1 F= -.53581103E+03 E0= -.53581103E+03  d E =-.368853E-42
    E0 / atoms = -535.81103 / 54 = -9.92243 eV
polymorph S30, state S30, 36 atoms: 1 F= -.35719344E+03 E0= -.35719344E+03  d E =-.158227E-13
    E0 / atoms = -357.19344 / 36 = -9.92204 eV
polymorph S30, state S28, 18 atoms: 1 F= -.17859190E+03 E0= -.17859190E+03  d E =-.466430E-69
    E0 / atoms = -178.59190 / 18 = -9.92177 eV
polymorph S33, state S33, 18 atoms: 1 F= -.17858751E+03 E0= -.17858751E+03  d E =-.591928E-20
    E0 / atoms = -178.58751 / 18 = -9.92153 eV
The same for the competing phases that are in no reaction up to 1200 K:
Pd4S, 10 atoms: 1 F= -.18648015E+03 E0= -.18646860E+03  d E =-.231062E-01
    E0 / atoms = -186.46860 / 10 = -18.64686 eV
Pd5S2, 14 atoms: 1 F= -.24554467E+03 E0= -.24552654E+03  d E =-.362593E-01
    E0 / atoms = -245.52654 / 14 = -17.53761 eV
S2 (a lone molecule), 2 atoms: 1 F= -.14386437E+02 E0= -.14386437E+02  d E =-.158634E-17  mag=     2.0000
    E0 / atoms = -14.38644 / 2 = -7.19322 eV

VASP's OSZICAR for state S2:
       N       E                     dE             d eps       ncg     rms          rms(c)
DAV:   1    -0.178904480152E+03   -0.17890E+03   -0.36226E+00  4104   0.992E+00    0.290E+00
DAV:   2    -0.178915300221E+03   -0.10820E-01   -0.28028E-01  7200   0.340E+00    0.210E+00
DAV:   3    -0.178915774295E+03   -0.47407E-03   -0.26438E-02  6408   0.139E+00    0.971E-01
DAV:   4    -0.178916472519E+03   -0.69822E-03   -0.84365E-03  6576   0.973E-01    0.207E-01
DAV:   5    -0.178916456523E+03    0.15996E-04   -0.11090E-03  6376   0.296E-01    0.965E-02
DAV:   6    -0.178916454724E+03    0.17992E-05   -0.24699E-04  6968   0.116E-01    0.438E-02
DAV:   7    -0.178916461243E+03   -0.65195E-05   -0.30842E-05  5156   0.575E-02    0.189E-02
DAV:   8    -0.178916462543E+03   -0.12995E-05   -0.70056E-06  2864   0.233E-02
   1 F= -.17891646E+03 E0= -.17891646E+03  d E =-.128068E-18

VASP's OUTCAR for state S2, positions and forces, with the atoms in the order S S Cl Cl Cl Cl Cl Cl Cl Cl Cl Cl Cl Cl Pd Pd Pd Pd:
 POSITION                                       TOTAL-FORCE (eV/Angst)
 -----------------------------------------------------------------------------------
      1.95948      0.38758      2.36975        -0.000591      0.009660     -0.004424
      3.39447      3.43806      5.37142         0.000591     -0.009660      0.004424
      5.31313      3.13735      4.79877        -0.004756      0.000624      0.003104
      4.57133     -0.94967      2.57554        -0.010445     -0.003585     -0.003602
      3.44077      3.06006      7.37478        -0.002601      0.007113     -0.001455
      1.91318      0.76558      0.36640         0.002601     -0.007113      0.001455
      0.21744      1.08629      6.92457         0.001671     -0.004689      0.002009
      5.13650      2.73935      0.81661        -0.001671      0.004689     -0.002009
      0.78262      4.77531      5.16563         0.010445      0.003585      0.003602
      0.04081      0.68830      2.94240         0.004756     -0.000624     -0.003104
      2.42128      3.80991      2.16063         0.001340      0.002996     -0.003371
      5.91062     -1.43825      5.87265        -0.005724     -0.000424     -0.000186
      2.93267      0.01573      5.58054        -0.001340     -0.002996      0.003371
     -0.55667      5.26390      1.86853         0.005724      0.000424      0.000186
      3.75014     -2.19930      5.42040        -0.004306      0.008328     -0.004368
      1.60381      6.02494      2.32078         0.004306     -0.008328      0.004368
     -0.41230      3.89549      0.00701        -0.000000      0.000000     -0.000000
      3.28464      3.88845      0.01407         0.000000      0.000000     -0.000000
 -----------------------------------------------------------------------------------
    total drift:                               -0.000000      0.000000      0.000000
